# A search for the voltage window for F1-1: CsRbTlCoCl6

Its self-consistent runs, the preliminary ones and those for corrections included. Energies and band edges depend on the cutoff and k-points, and different programs and functionals share no zero
| Program | Functional | Cutoff (eV) | Cell | Å³/atom | k-points | Energy (eV) | Pressure (GPa) | Largest force (eV/Å) |
| --- | --- | --- | --- | --- | --- | --- | --- | --- |
| VASP | r2scan+rvv10 (spin) | 500 | Cs2Co2Cl6 | 27.299 | 6 | −131.00499 |  | 0.0088 |
| VASP | r2scan+rvv10 (spin) | 600 | Cs2Co2Cl6 | 26.248 | 6 | −131.12351 | 0.001 | 0.0036 |
| VASP | r2scan+rvv10 (spin) | 600 | Cs2Co2Cl6 | 26.248 | 28 | −131.12509 | −0.006 | 0.0037 |
| VASP | r2scan+rvv10 | 500 | Cs2Co2Cl6 | 26.248 | 12 | −128.09952 |  | 0.8186 |
| VASP | r2scan+rvv10 (spin) | 500 | Cs2Co2Cl6 | 26.248 | 12 | −131.03766 |  | 0.0003 |
| VASP | r2scan+rvv10 (spin) | 500 | Cs2Co2Cl6 | 26.248 | 12 | −130.34069 |  | 0.1349 |
| VASP | r2scan+rvv10 (spin) | 500 | Cs4Co4Cl12 | 26.248 | 12 | −261.13979 |  | 0.5335 |
| VASP | r2scan+rvv10 (spin) | 500 | Cs4Co4Cl12 | 26.248 | 15 | −262.08347 |  | 0.0437 |
| VASP | r2scan+rvv10 (spin) | 600 | Cs2Co2Cl6 | 26.248 | 15 | −131.12498 | −0.008 | 0.0041 |
| VASP | r2scan+rvv10 (spin) | 500 | Tl6Co2Cl10 | 28.305 | 5 | −421.84777 |  | 0.0484 |
| VASP | r2scan+rvv10 (spin) | 600 | Tl6Co2Cl10 | 27.155 | 4 | −422.01578 | 0.022 | 0.0009 |
| VASP | r2scan+rvv10 | 500 | Tl6Co2Cl10 | 27.155 | 5 | −416.55036 |  | 0.4251 |
| VASP | r2scan+rvv10 (spin) | 500 | Tl6Co2Cl10 | 27.155 | 5 | −421.90952 |  | 0.0041 |
| VASP | r2scan+rvv10 (spin) | 500 | Tl6Co2Cl10 | 27.155 | 5 | −421.91432 |  | 0.0065 |
| VASP | r2scan+rvv10 (spin) | 500 | Tl12Co4Cl20 | 27.155 | 4 | −843.81874 |  | 0.0074 |
| VASP | r2scan+rvv10 (spin) | 600 | Tl6Co2Cl10 | 27.155 | 12 | −422.01319 | 0.031 | 0.0054 |
| VASP | r2scan+rvv10 (spin) | 500 | Co4Tl4Cl12 | 23.994 | 6 | −357.55015 |  | 0.0612 |
| VASP | r2scan+rvv10 (spin) | 600 | Co4Tl4Cl12 | 23.208 | 5 | −357.78497 | 0.026 | 0.0162 |
| VASP | r2scan+rvv10 | 500 | Co4Tl4Cl12 | 23.208 | 6 | −350.97587 |  | 0.8229 |
| VASP | r2scan+rvv10 (spin) | 500 | Co4Tl4Cl12 | 23.208 | 6 | −357.61361 |  | 0.0482 |
| VASP | r2scan+rvv10 (spin) | 500 | Co4Tl4Cl12 | 23.208 | 6 | −357.61397 |  | 0.0407 |
| VASP | r2scan+rvv10 (spin) | 500 | Co4Tl4Cl12 | 23.208 | 6 | −357.61922 |  | 0.0482 |
| VASP | r2scan+rvv10 (spin) | 600 | Co4Tl4Cl12 | 23.208 | 16 | −357.79290 | 0.034 | 0.0139 |
| VASP | r2scan+rvv10 (spin) | 500 | Cs6Tl4Cl18 | 31.755 | 3 | −516.71070 |  | 0.0615 |
| VASP | r2scan+rvv10 | 600 | Cs6Tl4Cl18 | 30.351 | 2 | −516.83233 | −0.008 | 0.0111 |
| VASP | r2scan+rvv10 | 600 | Cs6Tl4Cl18 | 30.351 | 8 | −516.84186 | 0.039 | 0.0120 |
| VASP | r2scan+rvv10 (spin) | 500 | Rb12Tl4Cl24 | 31.671 | 4 | −610.80005 |  | 0.0464 |
| VASP | r2scan+rvv10 | 600 | Rb12Tl4Cl24 | 30.689 | 3 | −610.92140 | 0.014 | 0.0096 |
| VASP | r2scan+rvv10 | 600 | Rb12Tl4Cl24 | 30.689 | 10 | −610.92595 | 0.064 | 0.0086 |
| VASP | r2scan+rvv10 (spin) | 500 | Li1Cl1 | 16.998 | 10 | −14.03082 |  | 0.0000 |
| VASP | r2scan+rvv10 | 600 | Li1Cl1 | 16.451 | 10 | −14.03993 | −0.006 | 0.0000 |
| VASP | r2scan+rvv10 | 600 | Li1Cl1 | 16.451 | 35 | −14.04104 | 0.012 | 0.0000 |
| VASP | r2scan+rvv10 (spin) | 500 | Cs2Rb4Co2Cl10 | 31.532 | 4 | −235.96945 |  | 0.0767 |
| VASP | r2scan+rvv10 (spin) | 600 | Cs2Rb4Co2Cl10 | 30.169 | 4 | −236.11434 | 0.047 | 0.0063 |
| VASP | r2scan+rvv10 | 500 | Cs2Rb4Co2Cl10 | 30.169 | 4 | −230.37794 |  | 0.4539 |
| VASP | r2scan+rvv10 (spin) | 500 | Cs2Rb4Co2Cl10 | 30.169 | 4 | −236.02374 |  | 0.0057 |
| VASP | r2scan+rvv10 (spin) | 500 | Cs2Rb4Co2Cl10 | 30.169 | 4 | −236.02414 |  | 0.0051 |
| VASP | r2scan+rvv10 (spin) | 500 | Cs4Rb8Co4Cl20 | 30.169 | 3 | −472.04804 |  | 0.0071 |
| VASP | r2scan+rvv10 (spin) | 600 | Cs2Rb4Co2Cl10 | 30.169 | 12 | −236.11483 | 0.099 | 0.0061 |
| VASP | r2scan+rvv10 (spin) | 500 | Rb2Li1Co1Cl6 | 24.649 | 7 | −101.00410 |  | 1.1332 |
| VASP | r2scan+rvv10 (spin) | 600 | Rb2Li1Co1Cl6 | 24.295 | 7 | −101.37941 | 0.035 | 0.0114 |
| VASP | r2scan+rvv10 (spin) | 600 | Rb2Li1Co1Cl6 | 24.295 | 24 | −101.44287 | −2.734 | 0.8886 |
| VASP | r2scan+rvv10 (spin) | 600 | Rb2Li1Co1Cl6 | 24.295 | 24 | −101.38067 | 0.073 | 0.0114 |
| VASP | r2scan+rvv10 | 500 | Rb2Li1Co1Cl6 | 24.295 | 12 | −101.39070 |  | 0.8899 |
| VASP | r2scan+rvv10 (spin) | 500 | Rb2Li1Co1Cl6 | 24.295 | 12 | −101.32645 |  | 0.0126 |
| VASP | r2scan+rvv10 (spin) | 500 | Rb4Li2Co2Cl12 | 24.295 | 11 | −202.68401 |  | 0.0238 |
| VASP | r2scan+rvv10 (spin) | 500 | Rb4Li2Co2Cl12 | 24.295 | 8 | −202.66028 |  | 0.0104 |
| VASP | r2scan+rvv10 | 600 | Rb2Li1Co1Cl6 | 23.638 | 10 | −101.73136 | 0.001 | 0.0084 |
| VASP | r2scan+rvv10 | 600 | Rb2Li1Co1Cl6 | 23.638 | 19 | −101.73197 | 0.002 | 0.0063 |
| VASP | r2scan+rvv10 (spin) | 500 | Cs4Li2Tl2Cl12 | 28.917 | 4 | −323.31472 |  | 0.0323 |
| VASP | r2scan+rvv10 | 600 | Cs4Li2Tl2Cl12 | 28.005 | 4 | −323.38112 | 0.034 | 0.0154 |
| VASP | r2scan+rvv10 | 600 | Cs4Li2Tl2Cl12 | 28.005 | 8 | −323.38143 | 0.088 | 0.0161 |
| VASP | r2scan+rvv10 (spin) | 500 | Tl1Cl1 | 28.254 | 10 | −60.75254 |  | 0.0000 |
| VASP | r2scan+rvv10 | 600 | Tl1Cl1 | 27.256 | 8 | −60.76780 | 0.035 | 0.0000 |
| VASP | r2scan+rvv10 | 600 | Tl1Cl1 | 27.256 | 28 | −60.76050 | 0.161 | 0.0000 |
| VASP | r2scan+rvv10 (spin) | 500 | Cs2Co1Cl4 | 30.526 | 8 | −101.56931 |  | 0.0653 |
| VASP | r2scan+rvv10 (spin) | 600 | Cs2Co1Cl4 | 29.344 | 9 | −101.64437 | 0.070 | 0.0103 |
| VASP | r2scan+rvv10 | 500 | Cs2Co1Cl4 | 29.344 | 12 | −100.64276 |  | 0.6896 |
| VASP | r2scan+rvv10 (spin) | 500 | Cs2Co1Cl4 | 29.344 | 12 | −101.59777 |  | 0.0087 |
| VASP | r2scan+rvv10 (spin) | 500 | Cs4Co2Cl8 | 29.344 | 12 | −204.14326 |  | 0.0078 |
| VASP | r2scan+rvv10 (spin) | 500 | Cs2Co1Cl4 | 29.344 | 14 | −101.59940 |  | 0.0106 |
| VASP | r2scan+rvv10 (spin) | 500 | Cs4Co2Cl8 | 29.344 | 9 | −203.19728 |  | 0.0071 |
| VASP | r2scan+rvv10 (spin) | 500 | Cs4Co2Cl8 | 29.344 | 13 | −203.19585 |  | 0.0556 |
| VASP | r2scan+rvv10 (spin) | 500 | Cs2Co1Cl4 | 29.339 | 18 | −101.88435 |  | 0.0132 |
| VASP | r2scan+rvv10 (spin) | 500 | Cs2Co1Cl4 | 29.344 | 12 | −101.76314 |  | 0.1543 |
| VASP | r2scan+rvv10 (spin) | 500 | Cs2Co1Cl4 | 29.339 | 18 | −101.96928 |  | 0.0927 |
| VASP | r2scan+rvv10 (spin) | 600 | Cs4Co2Cl8 | 29.344 | 18 | −203.87066 | 0.025 | 0.1099 |
| VASP | r2scan+rvv10 (spin) | 600 | Cs4Co2Cl8 | 29.132 | 18 | −203.89514 | −0.012 | 0.0013 |
| VASP | r2scan+rvv10 (spin) | 500 | Cs3Co3Cl9 | 27.000 | 4 | −195.04719 |  | 0.1683 |
| VASP | r2scan+rvv10 (spin) | 600 | Cs3Co3Cl9 | 25.243 | 5 | −195.87685 | 0.002 | 0.0231 |
| VASP | r2scan+rvv10 | 500 | Cs3Co3Cl9 | 25.243 | 8 | −192.20770 |  | 0.9045 |
| VASP | r2scan+rvv10 (spin) | 500 | Cs3Co3Cl9 | 25.243 | 8 | −196.06244 |  | 0.2051 |
| VASP | r2scan+rvv10 (spin) | 500 | Cs3Co3Cl9 | 25.243 | 8 | −195.22245 |  | 0.0734 |
| VASP | r2scan+rvv10 (spin) | 500 | Cs3Co3Cl9 | 25.243 | 8 | −196.00387 |  | 0.1427 |
| VASP | r2scan+rvv10 (spin) | 500 | Cs6Co6Cl18 | 25.243 | 5 | −392.96446 |  | 0.1403 |
| VASP | r2scan+rvv10 (spin) | 500 | Cs3Co3Cl9 | 25.243 | 10 | −195.95429 |  | 0.1888 |
| VASP | r2scan+rvv10 (spin) | 500 | Cs6Co6Cl18 | 25.243 | 14 | −392.98010 |  | 0.1940 |
| VASP | r2scan+rvv10 (spin) | 500 | Cs3Co3Cl9 | 25.243 | 13 | −196.06142 |  | 0.2045 |
| VASP | r2scan+rvv10 (spin) | 500 | Cs3Co3Cl9 | 25.239 | 9 | −196.44528 |  | 0.1106 |
| VASP | r2scan+rvv10 (spin) | 500 | Cs3Co3Cl9 | 25.243 | 5 | −196.06242 |  | 0.2053 |
| VASP | r2scan+rvv10 (spin) | 500 | Cs3Co3Cl9 | 25.239 | 9 | −196.45876 |  | 0.1822 |
| VASP | r2scan+rvv10 (spin) | 500 | Cs3Co3Cl9 | 25.239 | 9 | −195.94271 |  | 0.6300 |
| VASP | r2scan+rvv10 (spin) | 500 | Cs3Co3Cl9 | 25.239 | 9 | −196.08528 |  | 0.1776 |
| VASP | r2scan+rvv10 (spin) | 600 | Cs6Co6Cl18 | 25.322 | 4 | −392.65699 | −0.042 | 0.0105 |
| VASP | r2scan+rvv10 (spin) | 600 | Cs6Co6Cl18 | 25.279 | 4 | −392.65749 | 0.011 | 0.0051 |
| VASP | r2scan+rvv10 (spin) | 600 | Cs6Co6Cl18 | 25.279 | 14 | −393.19975 | 0.360 | 0.2433 |
| VASP | r2scan+rvv10 (spin) | 500 | Rb2Co1Cl4 | 27.866 | 8 | −80.75874 |  | 0.1091 |
| VASP | r2scan+rvv10 (spin) | 600 | Rb2Co1Cl4 | 27.036 | 8 | −80.84605 | −0.025 | 0.0003 |
| VASP | r2scan+rvv10 (spin) | 600 | Rb2Co1Cl4 | 27.036 | 26 | −80.84662 | 0.027 | 0.0002 |
| VASP | r2scan+rvv10 | 500 | Rb2Co1Cl4 | 27.036 | 12 | −79.67455 |  | 0.7479 |
| VASP | r2scan+rvv10 (spin) | 500 | Rb2Co1Cl4 | 27.036 | 12 | −80.80225 |  | 0.0087 |
| VASP | r2scan+rvv10 (spin) | 500 | Rb4Co2Cl8 | 27.036 | 12 | −161.88740 |  | 0.0665 |
| VASP | r2scan+rvv10 (spin) | 500 | Rb2Co1Cl4 | 27.036 | 14 | −80.80227 |  | 0.0066 |
| VASP | r2scan+rvv10 (spin) | 500 | Rb4Co2Cl8 | 27.036 | 9 | −161.20757 |  | 0.1187 |
| VASP | r2scan+rvv10 (spin) | 500 | Rb2Co1Cl4 | 27.036 | 12 | −80.80188 |  | 0.0070 |
| VASP | r2scan+rvv10 (spin) | 500 | Rb4Co2Cl8 | 27.036 | 13 | −161.28359 |  | 0.0653 |
| VASP | r2scan+rvv10 (spin) | 600 | Rb4Co2Cl8 | 27.036 | 18 | −161.97847 | −0.377 | 0.0705 |
| VASP | r2scan+rvv10 (spin) | 500 | Cs11Tl6Cl29 | 33.209 | 4 | −848.37214 |  | 0.2057 |
| VASP | r2scan+rvv10 | 600 | Cs11Tl6Cl29 | 31.389 | 4 | −848.72105 | −0.012 | 0.0074 |
| VASP | r2scan+rvv10 | 600 | Cs11Tl6Cl29 | 31.389 | 9 | −848.72520 | 0.049 | 0.0074 |
| VASP | r2scan+rvv10 (spin) | 500 | Cs6Co2Cl10 | 34.776 | 4 | −277.84696 |  | 0.0755 |
| VASP | r2scan+rvv10 (spin) | 600 | Cs6Co2Cl10 | 33.010 | 4 | −278.01764 | −0.008 | 0.0039 |
| VASP | r2scan+rvv10 | 500 | Cs6Co2Cl10 | 33.010 | 4 | −272.18061 |  | 0.4045 |
| VASP | r2scan+rvv10 (spin) | 500 | Cs6Co2Cl10 | 33.010 | 4 | −277.92874 |  | 0.0038 |
| VASP | r2scan+rvv10 (spin) | 500 | Cs6Co2Cl10 | 33.010 | 4 | −277.92881 |  | 0.0040 |
| VASP | r2scan+rvv10 (spin) | 500 | Cs12Co4Cl20 | 33.010 | 3 | −555.85505 |  | 0.0073 |
| VASP | r2scan+rvv10 (spin) | 600 | Cs6Co2Cl10 | 33.010 | 12 | −278.01774 | 0.041 | 0.0040 |
| VASP | r2scan+rvv10 (spin) | 500 | Rb6Co2Cl10 | 30.469 | 4 | −214.74403 |  | 0.0461 |
| VASP | r2scan+rvv10 (spin) | 600 | Rb6Co2Cl10 | 29.201 | 4 | −214.88742 | 0.037 | 0.0021 |
| VASP | r2scan+rvv10 | 500 | Rb6Co2Cl10 | 29.201 | 4 | −209.12682 |  | 0.4170 |
| VASP | r2scan+rvv10 (spin) | 500 | Rb6Co2Cl10 | 29.201 | 4 | −214.79279 |  | 0.0089 |
| VASP | r2scan+rvv10 (spin) | 500 | Rb6Co2Cl10 | 29.201 | 4 | −214.79325 |  | 0.0062 |
| VASP | r2scan+rvv10 (spin) | 500 | Rb12Co4Cl20 | 29.201 | 3 | −429.58494 |  | 0.0032 |
| VASP | r2scan+rvv10 (spin) | 600 | Rb6Co2Cl10 | 29.201 | 12 | −214.88776 | 0.070 | 0.0028 |
| VASP | r2scan+rvv10 (spin) | 500 | Rb2Co2Cl6 | 25.426 | 6 | −109.78139 |  | 0.0050 |
| VASP | r2scan+rvv10 (spin) | 600 | Rb2Co2Cl6 | 24.511 | 6 | −109.89522 | 0.003 | 0.0035 |
| VASP | r2scan+rvv10 (spin) | 600 | Rb2Co2Cl6 | 24.511 | 28 | −109.89639 | 0.034 | 0.0050 |
| VASP | r2scan+rvv10 | 500 | Rb2Co2Cl6 | 24.511 | 12 | −106.97366 |  | 0.8282 |
| VASP | r2scan+rvv10 (spin) | 500 | Rb2Co2Cl6 | 24.511 | 12 | −109.81005 |  | 0.0026 |
| VASP | r2scan+rvv10 (spin) | 500 | Rb2Co2Cl6 | 24.511 | 12 | −109.12467 |  | 0.1271 |
| VASP | r2scan+rvv10 (spin) | 500 | Rb4Co4Cl12 | 24.511 | 12 | −219.92037 |  | 0.0647 |
| VASP | r2scan+rvv10 (spin) | 500 | Rb4Co4Cl12 | 24.511 | 8 | −219.65134 |  | 0.1847 |
| VASP | r2scan+rvv10 (spin) | 500 | Rb4Co4Cl12 | 24.511 | 15 | −219.63158 |  | 0.0425 |
| VASP | r2scan+rvv10 (spin) | 600 | Rb4Co4Cl12 | 24.511 | 12 | −219.83079 | −0.058 | 0.1864 |
| VASP | r2scan+rvv10 (spin) | 500 | Cs8Tl4Cl20 | 33.071 | 3 | −590.20829 |  | 0.0332 |
| VASP | r2scan+rvv10 | 600 | Cs8Tl4Cl20 | 31.989 | 3 | −590.30486 | 0.027 | 0.0058 |
| VASP | r2scan+rvv10 | 600 | Cs8Tl4Cl20 | 31.989 | 10 | −590.30925 | 0.069 | 0.0064 |
| VASP | r2scan+rvv10 (spin) | 500 | Rb6Co4Cl18 | 26.843 | 3 | −295.34875 |  | 0.8437 |
| VASP | r2scan+rvv10 (spin) | 600 | Rb6Co4Cl18 | 25.531 | 6 | −296.89839 | 0.001 | 0.0374 |
| VASP | r2scan+rvv10 (spin) | 600 | Rb6Co4Cl18 | 25.531 | 14 | −296.90056 | 0.021 | 0.0369 |
| VASP | r2scan+rvv10 | 500 | Rb6Co4Cl18 | 25.531 | 8 | −296.13971 |  | 1.0686 |
| VASP | r2scan+rvv10 (spin) | 500 | Rb6Co4Cl18 | 25.531 | 8 | −296.71266 |  | 0.0269 |
| VASP | r2scan+rvv10 (spin) | 500 | Rb6Co4Cl18 | 25.531 | 8 | −295.90430 |  | 0.2047 |
| VASP | r2scan+rvv10 (spin) | 500 | Rb6Co4Cl18 | 25.531 | 8 | −296.72210 |  | 0.0124 |
| VASP | r2scan+rvv10 | 600 | Rb6Co4Cl18 | 24.668 | 6 | −297.96678 | −0.032 | 0.0332 |
| VASP | r2scan+rvv10 | 600 | Rb6Co4Cl18 | 24.668 | 10 | −297.96777 | 0.020 | 0.0335 |
| VASP | r2scan+rvv10 (spin) | 500 | Rb6Co4Cl18 | 24.668 | 8 | −294.94617 |  | 1.7805 |
| VASP | r2scan+rvv10 (spin) | 500 | Rb6Co4Cl18 | 24.668 | 8 | −295.10078 |  | 1.6273 |
| VASP | r2scan+rvv10 (spin) | 500 | Rb6Co4Cl18 | 24.668 | 8 | −294.96075 |  | 1.7751 |
| VASP | r2scan+rvv10 (spin) | 600 | Rb6Co4Cl18 | 25.548 | 6 | −296.89790 | 0.012 | 0.0312 |
| VASP | r2scan+rvv10 (spin) | 600 | Rb6Co4Cl18 | 25.526 | 6 | −296.90778 | 0.039 | 0.0163 |
| VASP | r2scan+rvv10 (spin) | 500 | Rb4Co2Cl8 | 32.126 | 6 | −162.14266 |  | 0.0878 |
| VASP | r2scan+rvv10 (spin) | 600 | Rb4Co2Cl8 | 29.215 | 6 | −162.39484 | 0.027 | 0.0080 |
| VASP | r2scan+rvv10 | 500 | Rb4Co2Cl8 | 29.215 | 6 | −157.25954 |  | 0.5338 |
| VASP | r2scan+rvv10 (spin) | 500 | Rb4Co2Cl8 | 29.215 | 6 | −162.30501 |  | 0.0407 |
| VASP | r2scan+rvv10 (spin) | 500 | Rb4Co2Cl8 | 29.215 | 6 | −162.30602 |  | 0.0397 |
| VASP | r2scan+rvv10 (spin) | 500 | Rb8Co4Cl16 | 29.215 | 4 | −324.61212 |  | 0.0212 |
| VASP | r2scan+rvv10 (spin) | 500 | Rb4Co2Cl8 | 29.215 | 8 | −162.30551 |  | 0.0398 |
| VASP | r2scan+rvv10 (spin) | 600 | Rb4Co2Cl8 | 29.215 | 22 | −162.39627 | 0.072 | 0.0081 |
